# The study of a defect for S1: Zn3BP3O12

Its self-consistent runs, the preliminary ones and those for corrections included. Energies and band edges depend on the cutoff and k-points, and different programs and functionals share no zero. A gap that is reported also takes in k-points off these meshes
| Program | Functional | Cutoff (eV) | Cell | Å³/atom | k-points | Energy (eV) | Band edges on its mesh (eV) | Pressure (GPa) | Largest force (eV/Å) |
| --- | --- | --- | --- | --- | --- | --- | --- | --- | --- |
| Our DFT code | r2scan+rvv10 | 500 | Zn6B2P6O24 | 11.126 | 11 | −38472.99098 | 4.3915 9.0787 | 0.071 | 0.1122 |
| Our DFT code | r2scan+rvv10 | 500 | Zn6B2P6O24 | 11.124 | 11 | −38472.99328 | 4.3944 9.0890 | 0.002 | 0.0066 |
| Our DFT code | r2scan+rvv10 | 500 | Zn6B2P6O24 | 11.124 | 33 | −38472.99327 | 4.3948 9.0890 | 0.003 | 0.0066 |
| Our DFT code | r2scan (the frozen core as stored) | 500 | Zn6B2P6O24 | 11.124 | 11 | −38489.71630 | 4.3986 9.1556 | 0.903 | 0.0963 |
| Our DFT code | r2scan (the frozen core as stored) | 500 | Zn6B2P6O24 | 11.124 | 33 | −38489.71629 | 4.3989 9.1556 | 0.903 | 0.0963 |
| Our DFT code | r2scan (the frozen core as stored) | 500 | Zn6B2P6O24 | 11.124 | 33 | −38489.71629 | 4.3989 9.1556 |  |  |
| Our DFT code | hse06 (the frozen core as stored) | 500 | Zn6B2P6O24 | 11.124 | 8 | −38396.25485 | 3.4839 9.5970 |  |  |
| Our DFT code | r2scan (the frozen core as stored) | 500 | Zn6B2P6O24 | 11.124 | 17 | −38489.71634 | 4.3963 9.1556 | 0.903 | 0.0963 |
| VASP | r2scan | 420 | Zn6B2P6O24 | 11.124 | 17 | −350.40164 |  | −2.287 | 0.3401 |
| VASP | r2scan+rvv10 | 420 | Zn6B2P6O24 | 11.124 | 17 | −343.10122 |  | −3.291 | 0.2722 |
| Our DFT code | r2scan | 500 | Zn6B2P6O24 | 11.124 | 11 | −38489.74116 | 4.4043 9.1601 | 1.036 | 0.0667 |
| Our DFT code | r2scan | 500 | Zn6B2P6O24 | 11.124 | 33 | −38489.74116 | 4.4045 9.1601 | 1.036 | 0.0667 |
| Our DFT code | r2scan | 500 | Zn6B2P6O24 | 11.124 | 11 | −38489.74116 | 4.4043 9.1601 |  |  |
| VASP | r2scan+rvv10 | 420 | B12 | 7.224 | 32 | −87.84934 |  | 0.041 | 0.0627 |
| VASP | r2scan+rvv10 | 420 | Ga4 | 19.199 | 120 | −44.13545 |  | −1.199 | 0.0065 |
| VASP | r2scan+rvv10 | 420 | P4 | 20.719 | 50 | −35.57264 |  | −1.224 | 0.0404 |
| VASP | r2scan+rvv10 | 420 | Zn2 | 14.347 | 150 | −17.13515 |  | −1.587 | 0.0000 |
| Our DFT code | r2scan+rvv10 (spin) | 500 | B1P1O4 | 10.578 | 26 | −3192.75835 | 2.3220 10.4512 | −1.298 | 0.0307 |
| Our DFT code | r2scan+rvv10 | 500 | B1P1O4 | 10.293 | 21 | −3192.76786 | 2.6000 10.8696 | 0.232 | 0.0437 |
| Our DFT code | r2scan+rvv10 | 500 | B1P1O4 | 10.293 | 87 | −3192.76785 | 2.6222 10.8696 | 0.232 | 0.0436 |
| Our DFT code | r2scan+rvv10 (spin) | 500 | Zn4B6O13 | 9.021 | 8 | −21644.19357 | 5.8467 9.9055 | −0.899 | 0.1274 |
| Our DFT code | r2scan+rvv10 | 500 | Zn4B6O13 | 8.987 | 4 | −21644.20019 | 5.8450 9.9486 | −0.202 | 0.0098 |
| Our DFT code | r2scan+rvv10 | 500 | Zn4B6O13 | 8.987 | 16 | −21644.20015 | 5.8890 9.9486 | −0.200 | 0.0097 |
| Our DFT code | r2scan+rvv10 (spin) | 500 | Zn12P12O42 | 11.162 | 6 | −72902.35357 | 5.1502 9.6342 | −2.506 | 0.3684 |
| Our DFT code | r2scan+rvv10 | 500 | Zn12P12O42 | 10.920 | 4 | −72902.50808 | 5.3648 10.0610 | 0.029 | 0.0274 |
| Our DFT code | r2scan+rvv10 | 500 | Zn12P12O42 | 10.920 | 21 | −72902.50845 | 5.4974 10.0610 | 0.030 | 0.0273 |
| Our DFT code | r2scan+rvv10 (spin) | 500 | Ga3P3O12 | 12.837 | 10 | −20473.14786 | 2.8050 8.1370 | −0.996 | 0.0596 |
| Our DFT code | r2scan+rvv10 | 500 | Ga3P3O12 | 12.467 | 7 | −20473.17606 | 3.1213 8.5116 | −0.129 | 0.0147 |
| Our DFT code | r2scan+rvv10 | 500 | Ga3P3O12 | 12.467 | 31 | −20473.17610 | 3.1197 8.5116 | −0.129 | 0.0147 |
| Our DFT code | r2scan+rvv10 (spin) | 500 | Zn3Ga1B6P1O12 | 9.638 | 12 | −22299.70307 | 6.5094 11.2322 | −1.002 | 0.1049 |
| Our DFT code | r2scan+rvv10 | 500 | Zn3Ga1B6P1O12 | 9.585 | 6 | −22299.71211 | 6.5786 11.3708 | −0.212 | 0.0243 |
| Our DFT code | r2scan+rvv10 | 500 | Zn3Ga1B6P1O12 | 9.585 | 32 | −22299.71236 | 6.5786 11.3708 | −0.211 | 0.0243 |

Its other runs
| Program | Run | Functional | Cutoff or basis | Atoms | k-mesh | Charge | Energy (eV) | Levels round the gap (eV) |
| --- | --- | --- | --- | --- | --- | --- | --- | --- |
| VASP | supercell | pbesol | 420 eV | 114 | one point |  | −785.14186 | 1.291 1.313 5.838 6.407 |
| VASP | supercell | pbesol | 420 eV | 114 | one point | +1 | −790.42888 | 1.325 1.365 5.483 6.116 |
| VASP | supercell | pbesol | 420 eV | 114 | one point | +1 | −790.66189 | 1.335 1.352 5.643 6.206 |
| VASP | supercell | pbesol | 420 eV | 114 | one point | +1 | −790.67200 | 1.341 1.362 5.581 6.182 |
| VASP | supercell | pbesol | 420 eV | 114 | one point | -1 | −781.48877 | 1.455 3.206 5.969 6.506 |
| VASP | supercell | pbesol | 420 eV | 114 | one point | -1 | −781.49200 | 1.448 3.225 5.968 6.505 |
| VASP | supercell | pbesol | 420 eV | 114 | one point | -1 | −781.20825 | 1.652 3.281 5.938 6.418 |
| VASP | supercell | pbesol | 420 eV | 114 | one point | -1 | −781.09507 | 1.440 3.901 5.921 6.471 |
| VASP | supercell | pbesol | 420 eV | 114 | one point | -1 | −781.49203 | 1.452 3.204 5.968 6.506 |
| VASP | supercell | pbesol | 420 eV | 114 | one point | +1 | −790.66108 | 1.336 1.354 5.657 6.217 |
| VASP | supercell | pbesol | 420 eV | 114 | one point |  | −785.48096 | 1.338 4.351 5.978 6.510; 1.302 1.339 4.918 6.003 |
| VASP | supercell | pbesol | 420 eV | 114 | one point |  | −785.48010 | 1.344 4.343 5.985 6.513; 1.303 1.345 4.924 6.010 |
| VASP | supercell | pbesol | 420 eV | 114 | one point |  | −785.48133 | 1.336 4.374 5.977 6.508; 1.299 1.338 4.938 6.003 |
| VASP | supercell | r2scan+rvv10 | 420 eV | 114 | one point |  | −1029.34389 | 0.954 0.975 6.169 6.745 |
| VASP | supercell | r2scan+rvv10 | 420 eV | 114 | one point | +1 | −1035.37137 | 1.029 1.048 6.087 6.655 |
| VASP | supercell | r2scan+rvv10 | 420 eV | 114 | one point | -1 | −1025.99798 | 1.185 2.938 6.341 6.878 |
| VASP | supercell | r2scan+rvv10 | 420 eV | 114 | one point |  | −1030.00151 | 1.049 4.167 6.344 6.889; 1.050 1.070 5.365 6.385 |
| VASP | supercell | pbesol | 420 eV | 114 | one point |  | −785.14060 | 1.296 1.318 5.841 6.413 |
